# Excerpts of the magnetic runs: MnAsTe4F (part 1 of 3)

The nominal charges in MnAsTe4F are Mn +4, As +5, Te -2 and F -1.

Starting structure, polymorph S10 (state S20), as r²SCAN+rVV10 relaxed it
atoms  volume (Å³ an atom)
28     26.193

Our DFT code, linear response in r²SCAN+U, polymorph S10, in a first state, with U in = Mn 4.0 eV, cell repeated 2×1×1
Crystal: 56 atoms, lattice volume = 1466.795 Å³
Mn (atom 4 and its equivalents): n₀ = 5.1829, χ₀ = -0.0534 eV⁻¹, χ = -0.0460 eV⁻¹, U = 3.015 eV

Our DFT code, linear response in r²SCAN+U, polymorph S10, in the lowest state of the search below, with U in = Mn 3.02 eV, cell repeated 2×1×1
Crystal: 56 atoms, lattice volume = 1466.795 Å³
Mn (atom 4 and its equivalents): n₀ = 5.2014, χ₀ = -0.0632 eV⁻¹, χ = -0.0525 eV⁻¹, U = 3.215 eV



Occupation-matrix control in r²SCAN+U, polymorph S10, Mn with 3 electrons: 12 of 12 starts converged, and the lowest 11 end within 1 meV an ion of each other
above lowest (eV an ion)  gap (eV)  moments (μB)
0.0000                    0.00      Mn |m| 4.19 to 4.19

Our DFT code, U-ramping in r²SCAN+U, polymorph S10 (some columns)
ramp step   1: up U = 0.0000 eV  F+E_penalty+E_count = -150235.78325197 eV  (n_scf = 28, accepted)
ramp step   2: up U = 0.2500 eV  F+E_penalty+E_count = -150235.62005477 eV  (n_scf = 12, accepted)
ramp step   3: up U = 0.5000 eV  F+E_penalty+E_count = -150235.46174285 eV  (n_scf = 12, accepted)
ramp step   4: up U = 1.0000 eV  F+E_penalty+E_count = -150235.15876286 eV  (n_scf = 13, accepted)
ramp step   5: up U = 1.5000 eV  F+E_penalty+E_count = -150234.87253833 eV  (n_scf = 13, accepted)
ramp step   6: up U = 2.2500 eV  F+E_penalty+E_count = -150234.47149902 eV  (n_scf = 14, accepted)
ramp step   7: up U = 3.0000 eV  F+E_penalty+E_count = -150234.10093045 eV  (n_scf = 14, accepted)
ramp step   8: up U = 3.0200 eV  F+E_penalty+E_count = -150234.09143436 eV  (n_scf = 8, accepted)

The routes to the ground state at that U, polymorph S10. Each is named for its start, which the run is free to leave. The fillings tried have the nominal charge's count of electrons, or one within an electron of it. Where none of them beat the state that the search began with, an element's lowest filling is that state's
route                          E (eV)         gap (eV)  moments (μB)
lowest of all                  -150234.09417  0.021     Mn -4.19,+4.19,-4.19,+4.19
each element's lowest filling  -150234.08609  0.0       Mn +4.19,+4.19,+4.19,+4.19
Our code's search              -150234.09417  0.021     Mn -4.19,+4.19,-4.19,+4.19
U-ramping                      -150234.08609  0.0       Mn +4.19,+4.19,+4.19,+4.19

The state that goes on, after relaxation of the cell and atoms in r²SCAN+U+D4, polymorph S10
state      atoms  volume (Å³ an atom)  space group  E (eV)         gap (eV)  moments (μB)
filling 1  28     26.821               Pc           -150238.22848  0.093     Mn +4.24,+4.23,+4.24,+4.23

The primitive cell to which the supercells and wavevectors below refer, and its spins, polymorph S10
a =  -0.0008  -4.1329   0.0005  (Å; length 4.133)
b = -10.0886  -0.0018   0.0322  (Å; length 10.089)
c =  -1.5711   0.0017 -18.0062  (Å; length 18.075)
element  fractional position   moment (μB)
Mn       0.8276 0.6263 0.2248  +4.24
Mn       0.3278 0.8741 0.2753  +4.23
Mn       0.6744 0.1260 0.7249  +4.24
Mn       0.1737 0.3743 0.7752  +4.23

Collinear spin orders in r²SCAN+U, polymorph S10: the lowest 14 of 18, each against parallel spins in its own supercell (rows of the matrix on the primitive cell)
supercell    spins         above parallel (meV a primitive cell)  gap (eV)
101/010/002  uuuudddd      -24.952                                0.00
101/010/002  uuuddddu      -24.815                                0.00
101/010/002  uudddduu      -24.746                                0.00
101/011/003  uuuuududdudu  -18.313                                0.00
101/011/003  uuududduduuu  -17.887                                0.00
101/011/003  uuduududdudd  -17.528                                0.00
101/011/003  uuddudduduud  -17.097                                0.00
101/011/003  uudududddduu  -16.428                                0.00
101/011/003  uuuudududddd  -16.098                                0.00
101/011/003  uuddduuddduu  -15.432                                0.00
101/011/003  uuuuddduuddd  -15.099                                0.00
100/011/002  ududdudu      -6.158                                 0.01
100/011/002  udduduud      -5.900                                 0.02
100/010/001  udud          -5.129                                 0.00

The order that is called the lowest from here on, polymorph S10
uuuudddd in 101/010/002

Heisenberg fit, E = −Σ J s·s′ over pairs of unit spins within 9.5 Å, polymorph S10: 18 orders, rms energy 15.304 meV, rms miss of an order that is left out 1.245 meV
pair   distance (Å)  pairs a cell  J (meV)         error (meV)
Mn–Mn  3.42–3.43     4             -0.642          0.076
Mn–Mn  4.13–4.13     4             -2.770          0.064
Mn–Mn  6.77–6.78     4             0.004           0.063
Mn–Mn  7.84–7.84     4             not determined
Mn–Mn  8.27–8.27     4             not determined
Mn–Mn  8.83–8.83     2             not determined
Mn–Mn  9.12–9.12     2             not determined

Our DFT code, HSE06, polymorph S10, the lowest order, run in supercell 101/010/002
Crystal: 56 atoms, lattice volume = 1501.975 Å³
Magnetization: 0.0000 μB (404.0000 up, 404.0000 down)
Absolute magnetization: 39.5240 μB (∫|ρ↑−ρ↓|, with the PAW one-centre terms)
E sigma→0 (E₀):  -300018.104085 eV

Our DFT code, HSE06, polymorph S10, a rival (uuuddddu in 101/010/002), run in supercell 101/010/002
Crystal: 56 atoms, lattice volume = 1501.975 Å³
Magnetization: 0.0000 μB (404.0000 up, 404.0000 down)
Absolute magnetization: 39.5252 μB (∫|ρ↑−ρ↓|, with the PAW one-centre terms)
E sigma→0 (E₀):  -300018.103331 eV


Classical Monte Carlo on the fitted couplings, without anisotropy, polymorph S10. Those that aren't determined keep the damped fit's own values. The order parameter m is the root of the spins' share in their strongest wavevector, and the other columns are the largest cell's. χ is from the net moment's mean square with nothing subtracted, so in a cell with a net moment it grows with the cell
T (K)  m, 320 spins  m, 1344 spins  m, 2816 spins  C (k_B a spin)  χ (μB/T a spin)  net moment / saturation  wavevector
0.542  0.543         0.357          0.292          0.97            0.055            0.002                    0.5 0.375 0.75
0.719  0.539         0.352          0.293          1.07            0.0627           0.002                    0.5 0.375 0.25
0.955  0.513         0.340          0.279          0.99            0.0596           0.002                    0.5 0.25 0.25
1.27   0.510         0.327          0.277          1.15            0.0624           0.002                    0.5 0.125 0.75
1.68   0.517         0.325          0.263          0.88            0.0599           0.003                    0.5 0.25 0
2.08   0.512         0.321          0.262          0.96            0.0541           0.003                    0.5 0.375 0.25
2.76   0.501         0.304          0.244          0.80            0.0582           0.003                    0.5 0.125 0.5

Peaks in that Monte Carlo, polymorph S10
spins  peak of m's variance (K)  maximum of smoothed C (K)  its height (k_B a spin)
320    0.9                       7.97                       1.12
1344   0.97                      5.22                       1.09
2816   1.21                      1.27                       1.08
peak of m's variance for 8 sets of couplings drawn from the fit's errors, each cooled through half as many temperatures, 320 spins (K): 0.72, 4.82, 0.75, 2.08, 0.71, 0.74, 0.73, 1.73
their standard deviation (K): 1.43
m at the lowest temperature (0.542 K), from the smallest cell to the largest: 0.543, 0.357, 0.292
the largest cell's strongest wavevector at the 12 temperatures below the peak: 0.5 0.375 0.5 at 2; 0.5 0.25 0.25 at 2; 0.5 0.375 0.25 at 2; 0.5 0.375 0.75 at 1; others at 5
its highest m there: 0.308, too low to establish an order with one wavevector

The lowest order after its own relaxation in r²SCAN+U+D4, polymorph S10. A supercell has its own k-mesh, so this energy doesn't compare with the primitive cell's
state         atoms  volume (Å³ an atom)  space group  E (eV)         gap (eV)  moments (μB)
lowest order  56     26.827               Pc           -300476.51498  0.099     Mn +4.23,+4.23,+4.23,+4.22,-4.23,-4.23,-4.23,-4.22


Our DFT code, the lowest of the runs with spin–orbit coupling, polymorph S10. Fully relativistic potentials give this energy a zero of its own
Magnetization: |M| = 0.0000 μB,  M = (-0.0000, +0.0000, +0.0000) μB
E sigma→0 (E₀):  -300071.022622 eV
--- Hubbard shell moments (per corrected site; Tr N in electrons; μ in μ_B) ---
  shell 0 (Mn): Tr N=5.1971  μ_S=(+3.2828, -1.6026, +3.0490)  μ_L=(+0.0045, -0.0007, +0.0022)  μ=(+3.2873, -1.6033, +3.0512)
  shell 1 (Mn): Tr N=5.1976  μ_S=(+3.2820, -1.6021, +3.0483)  μ_L=(+0.0054, -0.0036, +0.0029)  μ=(+3.2874, -1.6057, +3.0512)
  shell 2 (Mn): Tr N=5.1973  μ_S=(+3.2824, -1.6023, +3.0488)  μ_L=(+0.0054, -0.0034, +0.0027)  μ=(+3.2878, -1.6058, +3.0515)
  shell 3 (Mn): Tr N=5.1972  μ_S=(+3.2822, -1.6023, +3.0485)  μ_L=(+0.0044, -0.0007, +0.0022)  μ=(+3.2866, -1.6030, +3.0507)
  shell 4 (Mn): Tr N=5.1971  μ_S=(-3.2828, +1.6026, -3.0490)  μ_L=(-0.0045, +0.0007, -0.0022)  μ=(-3.2873, +1.6033, -3.0512)
  (the other shells' lines are left out)



Starting structure, polymorph S15, as r²SCAN+rVV10 relaxed it
atoms  volume (Å³ an atom)
14     26.624

Our DFT code, linear response in r²SCAN+U, polymorph S15, in a first state, with U in = Mn 4.0 eV, cell repeated 2×1×1
Crystal: 28 atoms, lattice volume = 745.483 Å³
Mn (atom 2 and its equivalents): n₀ = 5.1855, χ₀ = -0.0533 eV⁻¹, χ = -0.0461 eV⁻¹, U = 2.929 eV
Mn (atom 3 and its equivalents): n₀ = 5.1910, χ₀ = -0.0544 eV⁻¹, χ = -0.0469 eV⁻¹, U = 2.924 eV

Our DFT code, linear response in r²SCAN+U, polymorph S15, in the lowest state of the search below, with U in = Mn 2.93 eV, cell repeated 2×1×1
Crystal: 28 atoms, lattice volume = 745.483 Å³
Mn (atom 2 and its equivalents): n₀ = 5.2059, χ₀ = -0.0635 eV⁻¹, χ = -0.0530 eV⁻¹, U = 3.125 eV
Mn (atom 3 and its equivalents): n₀ = 5.2121, χ₀ = -0.0647 eV⁻¹, χ = -0.0538 eV⁻¹, U = 3.119 eV

U by element, polymorph S15. The U used comes from the state before the last search, as the mean over that element's sites, and the last column is how far it moves when recalculated in that search's lowest state
element  U used (eV)  from             change (eV)
Mn       2.93         linear response  0.19

Occupation-matrix control in r²SCAN+U, polymorph S15, Mn with 3 electrons: 12 of 12 starts converged, and the lowest 10 end within 1 meV an ion of each other
above lowest (eV an ion)  gap (eV)  moments (μB)
0.0000                    0.53      Mn +4.18,+4.17

Our DFT code, U-ramping in r²SCAN+U, polymorph S15 (some columns)
ramp step   1: up U = 0.0000 eV  F+E_penalty+E_count = -75117.92551572 eV  (n_scf = 20, accepted)
ramp step   2: up U = 0.2500 eV  F+E_penalty+E_count = -75117.84463319 eV  (n_scf = 11, accepted)
ramp step   3: up U = 0.5000 eV  F+E_penalty+E_count = -75117.76590798 eV  (n_scf = 11, accepted)
ramp step   4: up U = 1.0000 eV  F+E_penalty+E_count = -75117.61458919 eV  (n_scf = 11, accepted)
ramp step   5: up U = 1.5000 eV  F+E_penalty+E_count = -75117.47094253 eV  (n_scf = 11, accepted)
ramp step   6: up U = 2.2500 eV  F+E_penalty+E_count = -75117.26870781 eV  (n_scf = 12, accepted)
ramp step   7: up U = 2.9300 eV  F+E_penalty+E_count = -75117.09793757 eV  (n_scf = 12, accepted)

The routes to the ground state at that U, polymorph S15. Each is named for its start, which the run is free to leave. The fillings tried have the nominal charge's count of electrons, or one within an electron of it. Where none of them beat the state that the search began with, an element's lowest filling is that state's
route                          E (eV)        gap (eV)  moments (μB)
lowest of all                  -75117.10107  0.551     Mn +4.18,-4.16
each element's lowest filling  -75117.09794  0.529     Mn +4.18,+4.17
Our code's search              -75117.10107  0.551     Mn +4.18,-4.16
U-ramping                      -75117.09794  0.529     Mn +4.18,+4.17

The state that goes on, after relaxation of the cell and atoms in r²SCAN+U+D4, polymorph S15
state      atoms  volume (Å³ an atom)  space group  E (eV)        gap (eV)  moments (μB)
filling 1  14     27.209               P1           -75119.12593  0.497     Mn +4.22,+4.21

The primitive cell to which the supercells and wavevectors below refer, and its spins, polymorph S15
a =   4.1540  -0.0084  -0.0043  (Å; length 4.154)
b =   1.8061   7.8490  -0.0340  (Å; length 8.054)
c =   1.7106  -0.0894  11.6765  (Å; length 11.801)
element  fractional position   moment (μB)
Mn       0.4087 0.9033 0.0759  +4.22
Mn       0.0693 0.5672 0.0370  +4.21

Collinear spin orders in r²SCAN+U, polymorph S15: the lowest 14 of 46, each against parallel spins in its own supercell (rows of the matrix on the primitive cell)
supercell    spins     above parallel (meV a primitive cell)  gap (eV)
101/010/002  uudd      -10.678                                0.62
101/011/002  uddu      -8.508                                 0.64
201/010/002  uuuudddd  -8.257                                 0.60
102/013/004  uududdud  -7.868                                 0.61
110/020/001  uddu      -7.849                                 0.63
102/011/003  uuduud    -7.597                                 0.59
200/010/001  uudd      -6.590                                 0.62
201/011/002  ududdudu  -6.562                                 0.63
101/011/002  uudd      -6.394                                 0.64
100/010/002  uudd      -6.110                                 0.61
102/013/004  uuuddddu  -6.037                                 0.62
201/011/002  uuduuddd  -5.441                                 0.63
201/010/002  uuduuddd  -5.437                                 0.61
120/030/001  ududdu    -5.071                                 0.61

The order that is called the lowest from here on, polymorph S15
uudd in 101/010/002
By total energy a primitive cell, a run in another supercell lies below it, because the two supercells' parallel starts differ by more than its lead over that run. That can come from their k-meshes, or from a parallel start trapped in a higher state, which would flatter its supercell's orders, so this order may not be the lowest.


Our DFT code, HSE06, polymorph S15, the lowest order, run in supercell 101/010/002
Crystal: 28 atoms, lattice volume = 761.851 Å³
Magnetization: 0.0000 μB (202.0000 up, 202.0000 down)
Absolute magnetization: 19.8678 μB (∫|ρ↑−ρ↓|, with the PAW one-centre terms)
E sigma→0 (E₀):  -150009.162939 eV

Our DFT code, HSE06, polymorph S15, a rival (uddu in 101/010/002), run in supercell 101/010/002
Crystal: 28 atoms, lattice volume = 761.851 Å³
Magnetization: 0.0000 μB (202.0000 up, 202.0000 down)
Absolute magnetization: 19.8189 μB (∫|ρ↑−ρ↓|, with the PAW one-centre terms)
E sigma→0 (E₀):  -150009.152764 eV

That rival above the lowest order, polymorph S15. It is the closest among the orders that fit one supercell with the lowest, kept their moments before the hybrid and differ from it in the fitted pairs' alignments. The hybrid's difference is rounded to a hundredth of a meV
functional  meV a primitive cell
r²SCAN+U    6.760
HSE06       5.090
other orders that lie below that rival in r²SCAN+U and weren't run in HSE06: 23, the nearest within 2.170 meV of the lowest

Classical Monte Carlo on the fitted couplings, without anisotropy, polymorph S15. The order parameter m is the root of the spins' share in their strongest wavevector, and the other columns are the largest cell's. χ is from the net moment's mean square with nothing subtracted, so in a cell with a net moment it grows with the cell
T (K)  m, 480 spins  m, 1536 spins  m, 4224 spins  C (k_B a spin)  χ (μB/T a spin)  net moment / saturation  wavevector
4.89   0.893         0.889          0.886          1.13            0.0707           0.004                    0.5 0 0.5
6.05   0.866         0.860          0.857          1.15            0.0742           0.005                    0.5 0 0.5
8.03   0.815         0.807          0.802          1.12            0.0763           0.005                    0.5 0 0.5
10     0.756         0.747          0.740          1.71            0.0758           0.006                    0.5 0 0.5
13.2   0.631         0.615          0.601          1.81            0.0882           0.008                    0.5 0 0.5
17.5   0.293         0.195          0.144          1.44            0.0992           0.009                    0.5 0 0.5
21.6   0.193         0.123          0.082          0.49            0.0959           0.010                    0.5 0.083 0.5
28.7   0.163         0.099          0.065          0.22            0.0783           0.011                    0.455 0 0.5
38.1   0.153         0.092          0.059          0.15            0.0719           0.012                    0.5 0.083 0.625

Peaks in that Monte Carlo, polymorph S15
spins  peak of m's variance (K)  maximum of smoothed C (K)  its height (k_B a spin)
480    16.49                     15.2                       1.83
1536   16.3                      16.3                       2.11
4224   16.25                     16.3                       2.17
peak of m's variance for 8 sets of couplings drawn from the fit's errors, each cooled through half as many temperatures, 480 spins (K): 15.12, 17.01, 15.99, 15.59, 16.42, 16.15, 14.07, 16.89
their standard deviation (K): 0.97
m at the lowest temperature (0.675 K), from the smallest cell to the largest: 0.986, 0.986, 0.985
the largest cell's strongest wavevector at the 48 temperatures below the peak: 0.5 0 0.5 at 48
its highest m there: 0.985

The lowest order after its own relaxation in r²SCAN+U+D4, polymorph S15. A supercell has its own k-mesh, so this energy doesn't compare with the primitive cell's
state         atoms  volume (Å³ an atom)  space group  E (eV)         gap (eV)  moments (μB)
lowest order  28     27.195               P1           -150238.25894  0.632     Mn +4.21,+4.20,-4.21,-4.20



Our DFT code, the lowest of the runs with spin–orbit coupling, polymorph S15. Fully relativistic potentials give this energy a zero of its own
Magnetization: |M| = 0.0000 μB,  M = (+0.0000, -0.0000, +0.0000) μB
E sigma→0 (E₀):  -150035.547227 eV
--- Hubbard shell moments (per corrected site; Tr N in electrons; μ in μ_B) ---
  shell 0 (Mn): Tr N=5.1938  μ_S=(+3.7321, -1.9037, +2.2549)  μ_L=(+0.0047, -0.0016, +0.0019)  μ=(+3.7368, -1.9053, +2.2568)
  shell 1 (Mn): Tr N=5.1926  μ_S=(+3.7287, -1.9019, +2.2527)  μ_L=(+0.0069, -0.0024, +0.0017)  μ=(+3.7356, -1.9043, +2.2544)
  shell 2 (Mn): Tr N=5.1938  μ_S=(-3.7321, +1.9037, -2.2549)  μ_L=(-0.0047, +0.0016, -0.0019)  μ=(-3.7368, +1.9053, -2.2568)
  shell 3 (Mn): Tr N=5.1926  μ_S=(-3.7287, +1.9019, -2.2527)  μ_L=(-0.0069, +0.0024, -0.0017)  μ=(-3.7356, +1.9043, -2.2544)



Starting structure, polymorph S26, as r²SCAN+rVV10 relaxed it
atoms  volume (Å³ an atom)
14     27.399

Our DFT code, linear response in r²SCAN+U, polymorph S26, in a first state, with U in = Mn 4.0 eV, cell repeated 2×1×1
Crystal: 28 atoms, lattice volume = 767.160 Å³
Mn (atom 2 and its equivalents): n₀ = 5.1896, χ₀ = -0.0547 eV⁻¹, χ = -0.0470 eV⁻¹, U = 2.997 eV
Mn (atom 3 and its equivalents): n₀ = 5.1854, χ₀ = -0.0540 eV⁻¹, χ = -0.0465 eV⁻¹, U = 2.964 eV

Our DFT code, linear response in r²SCAN+U, polymorph S26, in the lowest state of the search below, with U in = Mn 2.98 eV, cell repeated 2×1×1
Crystal: 28 atoms, lattice volume = 767.160 Å³
Mn (atom 2 and its equivalents): n₀ = 5.2090, χ₀ = -0.0645 eV⁻¹, χ = -0.0535 eV⁻¹, U = 3.184 eV
Mn (atom 3 and its equivalents): n₀ = 5.2053, χ₀ = -0.0641 eV⁻¹, χ = -0.0533 eV⁻¹, U = 3.156 eV

U by element, polymorph S26. The U used comes from the state before the last search, as the mean over that element's sites, and the last column is how far it moves when recalculated in that search's lowest state
element  U used (eV)  from             change (eV)
Mn       2.98         linear response  0.19

Occupation-matrix control in r²SCAN+U, polymorph S26, Mn with 3 electrons: 12 of 12 starts converged, and the lowest 11 end within 1 meV an ion of each other
above lowest (eV an ion)  gap (eV)  moments (μB)
0.0000                    0.55      Mn +4.14,+4.15

Our DFT code, U-ramping in r²SCAN+U, polymorph S26 (some columns)
ramp step   1: up U = 0.0000 eV  F+E_penalty+E_count = -75117.91306206 eV  (n_scf = 24, accepted)
ramp step   2: up U = 0.2500 eV  F+E_penalty+E_count = -75117.83098468 eV  (n_scf = 11, accepted)
ramp step   3: up U = 0.5000 eV  F+E_penalty+E_count = -75117.75114369 eV  (n_scf = 11, accepted)
ramp step   4: up U = 1.0000 eV  F+E_penalty+E_count = -75117.59780812 eV  (n_scf = 11, accepted)
ramp step   5: up U = 1.5000 eV  F+E_penalty+E_count = -75117.45239678 eV  (n_scf = 11, accepted)
ramp step   6: up U = 2.2500 eV  F+E_penalty+E_count = -75117.24790932 eV  (n_scf = 12, accepted)
ramp step   7: up U = 2.9800 eV  F+E_penalty+E_count = -75117.06320294 eV  (n_scf = 12, accepted)

The routes to the ground state at that U, polymorph S26. Each is named for its start, which the run is free to leave. The fillings tried have the nominal charge's count of electrons, or one within an electron of it. Where none of them beat the state that the search began with, an element's lowest filling is that state's
route                          E (eV)       gap (eV)  moments (μB)
lowest of all                  -75117.0632  0.548     Mn +4.14,+4.15
each element's lowest filling  -75117.0632  0.548     Mn +4.14,+4.15
Our code's search              -75117.0632  0.548     Mn +4.14,+4.15
U-ramping                      -75117.0632  0.548     Mn +4.14,+4.15

The state that goes on, after relaxation of the cell and atoms in r²SCAN+U+D4, polymorph S26
state      atoms  volume (Å³ an atom)  space group  E (eV)        gap (eV)  moments (μB)
filling 1  14     28.231               P1           -75119.07751  0.656     Mn +4.19,+4.20

The primitive cell to which the supercells and wavevectors below refer, and its spins, polymorph S26
a =   4.2286  -0.0105   0.0032  (Å; length 4.229)
b =  -2.0727   7.8503  -0.0086  (Å; length 8.119)
c =  -0.4916  -1.0754  11.9145  (Å; length 11.973)
element  fractional position   moment (μB)
Mn       0.6314 0.0454 0.0785  +4.19
Mn       0.2895 0.3707 0.0524  +4.20

Collinear spin orders in r²SCAN+U, polymorph S26: the lowest 14 of 40, each against parallel spins in its own supercell (rows of the matrix on the primitive cell)
supercell    spins     above parallel (meV a primitive cell)  gap (eV)
101/010/002  uudd      -5.174                                 0.75
101/021/002  uuuddddu  -5.092                                 0.74
101/011/002  uddu      -5.014                                 0.69
200/010/001  uudd      -4.794                                 0.75
102/013/004  uuuddddu  -4.591                                 0.72
120/040/001  uuuddddu  -4.580                                 0.75
110/020/001  uddu      -4.389                                 0.69
100/010/002  uudd      -4.243                                 0.77
201/010/002  uuuudddd  -4.037                                 0.71
102/012/003  uuuddu    -2.435                                 0.63
300/010/001  uududd    -1.467                                 0.74
110/030/001  uududd    -1.436                                 0.68
130/040/001  uuuddddu  -1.211                                 0.72
201/010/002  uuduuddd  -0.669                                 0.71

The order that is called the lowest from here on, polymorph S26
uudd in 101/010/002

Heisenberg fit, E = −Σ J s·s′ over pairs of unit spins within 12.5 Å, polymorph S26: 40 orders, rms energy 3.456 meV, rms miss of an order that is left out 0.759 meV
pair   distance (Å)  pairs a cell  J (meV)         error (meV)
Mn–Mn  3.35–3.35     2             0.597           0.119
Mn–Mn  4.23–4.23     2             -1.379          0.082
Mn–Mn  5.27–5.27     1             2.744           0.154
Mn–Mn  6.75–6.75     1             -0.021          0.147
Mn–Mn  6.77–6.77     1             -0.054          0.146
Mn–Mn  6.85–6.86     2             -0.122          0.099
Mn–Mn  8.12–8.13     4             0.013           0.046
Mn–Mn  8.46–8.46     2             not determined
Mn–Mn  9.95–9.95     1             not determined
Mn–Mn  9.99–9.99     1             not determined
Mn–Mn  10.07–10.07   2             not determined
Mn–Mn  10.10–10.10   2             not determined
Mn–Mn  10.43–10.43   1             not determined
Mn–Mn  10.89–10.89   2             not determined
Mn–Mn  11.25–11.26   2             not determined
Mn–Mn  11.81–11.81   1             not determined
Mn–Mn  11.97–11.98   3             not determined

Our DFT code, HSE06, polymorph S26, the lowest order, run in supercell 101/010/002
Crystal: 28 atoms, lattice volume = 790.477 Å³
Magnetization: 0.0000 μB (202.0000 up, 202.0000 down)
Absolute magnetization: 19.9247 μB (∫|ρ↑−ρ↓|, with the PAW one-centre terms)
E sigma→0 (E₀):  -150009.281844 eV

Our DFT code, HSE06, polymorph S26, a rival (uu in 100/010/001), run in supercell 101/010/002
Crystal: 28 atoms, lattice volume = 790.477 Å³
Magnetization: 20.0000 μB (212.0000 up, 192.0000 down)
Absolute magnetization: 20.2567 μB (∫|ρ↑−ρ↓|, with the PAW one-centre terms)
E sigma→0 (E₀):  -150009.255383 eV
